# Thermoelectric transport: Lu3B8Sb5O24, polymorph S75

The nominal charges in Lu3B8Sb5O24 are Lu +3, B +3, Sb +3 and O -2.

Seebeck coefficient from the bands alone at 300 K, by net doping, for S75 with a gap of 5.85 eV, in μV/K (VASP, r²SCAN without spin–orbit coupling; BoltzTraP2; ± is the largest change with a tenth of the k-points left out)
| State | Carriers | 10¹⁸ per cm³ | 10¹⁹ | 10²⁰ | 10¹⁹, with the rate following the density of states |
| --- | --- | --- | --- | --- | --- |
| S75 | holes (too heavy for band transport) | +709 | +510 ± 1 | +311 | +506 |
| S75 | electrons (too heavy for band transport) | −643 | −445 ± 1 | −248 | −410 |

No power factor or zT
Neither is given for holes and electrons, since their scattering wasn't calculated.
